# The filling of voids for S58: Si3SnHgSe9

Its self-consistent runs, the preliminary ones and those for corrections included. Energies and band edges depend on the cutoff and k-points, and different programs and functionals share no zero
| Program | Functional | Cutoff (eV) | Cell | Å³/atom | k-points | Energy (eV) | Pressure (GPa) | Largest force (eV/Å) |
| --- | --- | --- | --- | --- | --- | --- | --- | --- |
| VASP | r2scan+rvv10 (spin) | 500 | Hg2Sn2Si6Se18 | 27.254 | 5 | −464.92474 |  | 0.0313 |
| VASP | r2scan+rvv10 | 600 | Hg2Sn2Si6Se18 | 27.252 | 5 | −464.95619 | 0.004 | 0.0196 |
| VASP | r2scan+rvv10 (spin) | 500 | Hg2Sn2Si6Se18H1 | 26.409 | 5 | −467.17365 |  | 0.6508 |
| VASP | r2scan+rvv10 | 600 | Hg2Sn2Si6Se18H1 | 26.577 | 10 | −467.37251 | 0.019 | 0.0160 |
| VASP | r2scan+rvv10 (spin) | 500 | Hg2Sn2Si6Se18H1 | 26.560 | 5 | −467.08470 |  | 1.5536 |
| VASP | r2scan+rvv10 | 600 | Hg2Sn2Si6Se18H1 | 26.939 | 10 | −467.29525 | 0.013 | 0.0289 |
| VASP | r2scan+rvv10 (spin) | 500 | Hg2Sn2Si6Se18H1 | 26.577 | 5 | −467.34664 |  | 0.0318 |
| VASP | r2scan+rvv10 | 600 | Hg2Sn2Si6Se18H1 | 26.586 | 21 | −467.36370 | −0.005 | 0.0035 |
| VASP | r2scan+rvv10 (spin) | 500 | Hg2Sn2Si6Se18H1 | 26.586 | 21 | −467.33201 |  | 0.0120 |
| VASP | r2scan+rvv10 | 500 | Hg2Sn2Si6Se18H1 | 26.586 | 21 | −467.33195 |  | 0.0121 |
| VASP | r2scan+rvv10 | 600 | Hg2Sn2Si6Se18H1 | 26.576 | 32 | −467.36318 | 0.012 | 0.0105 |
| VASP | r2scan+rvv10 (spin) | 500 | H2 | 11.780 | 30 | −6.81535 |  | 0.0908 |
| VASP | r2scan+rvv10 | 600 | H2 | 12.342 | 18 | −6.82594 | −0.005 | 0.0026 |
| VASP | r2scan+rvv10 | 600 | H2 | 92.853 | 18 | −6.81724 | 0.263 | 0.1970 |
| VASP | r2scan+rvv10 | 600 | H2 | 10.050 | 6 | −6.82740 | 0.079 | 0.0533 |
| VASP | r2scan+rvv10 | 600 | H2 | 82.075 | 22 | −6.81737 | 0.268 | 0.1668 |
| VASP | r2scan+rvv10 | 600 | H2 | 10.112 | 6 | −6.82761 | 0.060 | 0.0415 |
| VASP | r2scan+rvv10 (spin) | 500 | Si4Se8 | 28.550 | 8 | −154.07810 |  | 0.0555 |
| VASP | r2scan+rvv10 | 600 | Si4Se8 | 26.765 | 6 | −154.13678 | 0.025 | 0.0063 |
| VASP | r2scan+rvv10 | 600 | Si4Se8 | 26.777 | 6 | −154.13682 | −0.002 | 0.0021 |
| VASP | r2scan+rvv10 | 600 | Si4Se8 | 26.777 | 24 | −154.15525 | 0.006 | 0.0140 |
| VASP | r2scan+rvv10 (spin) | 500 | Sn1Se2 | 27.707 | 12 | −53.91321 |  | 0.0283 |
| VASP | r2scan+rvv10 | 600 | Sn1Se2 | 26.732 | 9 | −53.85900 | −0.029 | 0.0007 |
| VASP | r2scan+rvv10 | 600 | Sn1Se2 | 26.574 | 12 | −53.92648 | −0.044 | 0.0052 |
| VASP | r2scan+rvv10 | 600 | Sn1Se2 | 26.574 | 38 | −53.95808 | −0.121 | 0.0318 |
| VASP | r2scan+rvv10 (spin) | 500 | Si1Hg2Se4 | 26.469 | 8 | −165.26540 |  | 0.0173 |
| VASP | r2scan+rvv10 | 600 | Si1Hg2Se4 | 26.104 | 5 | −165.10956 | −0.000 | 0.0024 |
| VASP | r2scan+rvv10 | 600 | Si1Hg2Se4 | 26.104 | 24 | −165.30239 | −0.265 | 0.0985 |
| VASP | r2scan+rvv10 (spin) | 500 | Si2Se4 | 31.674 | 8 | −76.92326 |  | 0.0597 |
| VASP | r2scan+rvv10 | 600 | Si2Se4 | 28.003 | 8 | −76.99636 | 0.027 | 0.0018 |
| VASP | r2scan+rvv10 | 600 | Si2Se4 | 28.027 | 8 | −76.99661 | 0.007 | 0.0023 |
| VASP | r2scan+rvv10 | 600 | Si2Se4 | 28.027 | 27 | −76.99295 | 0.039 | 0.0080 |
| VASP | r2scan+rvv10 | 600 | Hg2Sn2Si6Se18H1 | 26.576 | 32 | −467.36318 | 0.021 | 0.0052 |
